# Searches of neighbouring compositions: Na2Li3In2Cu3Ag2Sn4S2O12

DFT here is VASP in r²SCAN+rVV10. “The potential” is a learned interatomic potential.

LiInSn2O6, as DFT relaxed it:
P21; a 6.310, b 4.951, c 7.678, α 90.0, β 101.7, γ 90.0
Li 2a 0.801 0.254 0.701
In 2a 0.738 0.800 0.459
Sn 2a 0.417 0.317 0.155
Sn 2a 0.911 0.314 0.160
O 2a 0.018 0.051 0.618
O 2a 0.359 0.038 0.949
O 2a 0.194 0.117 0.271
O 2a 0.864 0.050 0.943
O 2a 0.687 0.092 0.254
O 2a 0.543 0.052 0.621
Li has 4 O at 1.81–2.08 Å; In has 6 O at 2.11–2.30 Å; Sn has 6 O at 2.04–2.12 Å.

The relaxation of LiInSn2O6 on the coarser k-mesh, printed by the script:
step   energy/eV  volume/Å³  force/(eV/Å)  pressure/GPa  cycles
   1   -258.6281    231.396        0.2312         3.276      14
   2  -258.66956    234.868        0.0161         0.052      14

VASP's OSZICAR for LiInSn2O6, on the final 5×4×3 k-mesh:
       N       E                     dE             d eps       ncg     rms          rms(c)
DAV:   1    -0.258717684368E+03   -0.25872E+03   -0.33981E+00  8480   0.398E+01    0.497E+00
DAV:   2    -0.258658032762E+03    0.59652E-01   -0.57956E-01  9072   0.197E+01    0.257E+00
DAV:   3    -0.258669299986E+03   -0.11267E-01   -0.20690E-01  9072   0.717E+00    0.178E+00
DAV:   4    -0.258672301730E+03   -0.30017E-02   -0.36476E-02  8608   0.234E+00    0.191E+00
DAV:   5    -0.258674322262E+03   -0.20205E-02   -0.51258E-03  8968   0.128E+00    0.178E+00
DAV:   6    -0.258672511942E+03    0.18103E-02   -0.32155E-03  8600   0.131E+00    0.279E+00
DAV:   7    -0.258671335423E+03    0.11765E-02   -0.15246E-02  8412   0.330E+00    0.302E+00
DAV:   8    -0.258671157934E+03    0.17749E-03   -0.24503E-03  8968   0.677E-01    0.230E+00
DAV:   9    -0.258671045568E+03    0.11237E-03   -0.34825E-04  9036   0.346E-01    0.158E+00
DAV:  10    -0.258670864725E+03    0.18084E-03   -0.12124E-03  8528   0.766E-01    0.246E-01
DAV:  11    -0.258670857401E+03    0.73231E-05   -0.23882E-04  8872   0.251E-01    0.742E-02
DAV:  12    -0.258670860569E+03   -0.31673E-05   -0.10052E-05  4136   0.721E-02
   1 F= -.25867086E+03 E0= -.25867086E+03  d E =-.631820E-19

NaLiIn2Sn2O8, as DFT relaxed it:
Pmc21; a 3.192, b 11.211, c 9.364, α 90.0, β 90.0, γ 90.0
Na 2a 0.000 0.101 0.749
Li 2a 0.000 0.404 0.279
In 2a 0.000 0.853 0.576
In 2a 0.000 0.347 0.580
Sn 2b 0.500 0.623 0.441
Sn 2b 0.500 0.135 0.415
O 2a 0.000 0.411 0.796
O 2b 0.500 0.079 0.207
O 2a 0.000 0.751 0.868
O 2b 0.500 0.783 0.113
O 2a 0.000 0.650 0.584
O 2b 0.500 0.804 0.427
O 2a 0.000 0.975 0.966
O 2b 0.500 0.554 0.983
Na has 8 O at 2.42–2.78 Å; Li has 3 O at 1.92–2.08 Å; In has 6 O at 2.15–2.28 Å; Sn has 6 O at 2.02–2.13 Å.

The relaxation of NaLiIn2Sn2O8 on the coarser k-mesh, printed by the script:
step   energy/eV  volume/Å³  force/(eV/Å)  pressure/GPa  cycles
   1  -348.26028    332.595        0.2725         2.567      23
   2  -348.30322    334.283        0.1003         0.223      14
   3  -348.30449    336.727        0.0778        -0.475      15
   4  -348.31179    335.506        0.0257        -0.171      13
   5  -348.30878    334.236         0.044         0.403      14
   6  -348.31161    335.075        0.0077         0.143      18

VASP's OSZICAR for NaLiIn2Sn2O8, on the final 7×3×2 k-mesh:
       N       E                     dE             d eps       ncg     rms          rms(c)
DAV:   1    -0.348372170960E+03   -0.34837E+03   -0.53146E+00  9176   0.404E+01    0.595E+00
DAV:   2    -0.348336015085E+03    0.36156E-01   -0.75999E-01  9472   0.176E+01    0.364E+00
DAV:   3    -0.348353241744E+03   -0.17227E-01   -0.23769E-01  9440   0.774E+00    0.212E+00
DAV:   4    -0.348355809046E+03   -0.25673E-02   -0.55221E-02  9104   0.410E+00    0.438E-01
DAV:   5    -0.348356071932E+03   -0.26289E-03   -0.76334E-03  8184   0.185E+00    0.514E-01
DAV:   6    -0.348356081347E+03   -0.94153E-05   -0.18799E-03  9472   0.562E-01    0.284E-01
DAV:   7    -0.348355885552E+03    0.19579E-03   -0.59384E-04  8284   0.649E-01    0.783E-02
DAV:   8    -0.348355913152E+03   -0.27600E-04   -0.18907E-04  7808   0.151E-01    0.341E-02
DAV:   9    -0.348355919677E+03   -0.65246E-05   -0.82635E-06  4100   0.752E-02
   1 F= -.34835592E+03 E0= -.34835592E+03  d E =-.128917E-10

Li2Sn2O5, as DFT relaxed it:
P-1; a 5.279, b 5.730, c 7.542, α 109.1, β 91.1, γ 114.9
Li 2i 0.062 0.591 0.672
Li 2i 0.226 0.554 0.983
Sn 2i 0.674 0.869 0.388
Sn 2i 0.709 0.886 0.872
O 2i 0.710 0.259 0.528
O 2i 0.898 0.909 0.640
O 2i 0.365 0.511 0.760
O 2i 0.527 0.900 0.135
O 2i 0.026 0.263 0.054
Li has 4 O at 1.82–2.12 Å; Sn has 6 O at 2.01–2.22 Å.

The relaxation of Li2Sn2O5 on the coarser k-mesh, printed by the script:
step   energy/eV  volume/Å³  force/(eV/Å)  pressure/GPa  cycles
   1  -207.79524    189.239        0.2993         3.183      12
   2  -207.83024    191.891        0.0159         0.159      12
   3  -207.83023     192.18        0.0219        -0.059      14
   4  -207.83054    192.141        0.0065         1.185      11
   5  -207.82161    192.629        0.1186        -0.321      11
   6  -207.83038    192.239        0.0147        -0.151      12
   7  -207.83041    192.203        0.0044        -0.147      15
   8  -207.83043    192.196        0.0024         0.059      14

VASP's OSZICAR for Li2Sn2O5, on the final 5×5×4 k-mesh:
       N       E                     dE             d eps       ncg     rms          rms(c)
DAV:   1    -0.208070501808E+03   -0.20807E+03   -0.35060E+00 17200   0.506E+01    0.581E+00
DAV:   2    -0.207814825430E+03    0.25568E+00   -0.95934E-01 17552   0.345E+01    0.186E+00
DAV:   3    -0.207829179384E+03   -0.14354E-01   -0.28860E-01 17952   0.658E+00    0.151E+00
DAV:   4    -0.207830786475E+03   -0.16071E-02   -0.24776E-02 17800   0.145E+00    0.167E+00
DAV:   5    -0.207836470969E+03   -0.56845E-02   -0.76124E-03 17400   0.255E+00    0.658E-01
DAV:   6    -0.207830304121E+03    0.61668E-02   -0.19376E-02 16016   0.477E+00    0.111E+00
DAV:   7    -0.207830570676E+03   -0.26655E-03   -0.31872E-03 17216   0.537E-01    0.750E-01
DAV:   8    -0.207830597935E+03   -0.27259E-04   -0.15866E-04 17096   0.140E-01    0.656E-01
DAV:   9    -0.207830608123E+03   -0.10188E-04   -0.45248E-06  8256   0.831E-02    0.520E-01
DAV:  10    -0.207830708319E+03   -0.10020E-03   -0.57703E-04 16400   0.385E-01    0.292E-01
DAV:  11    -0.207830675575E+03    0.32743E-04   -0.15387E-05  8816   0.128E-01    0.161E-01
DAV:  12    -0.207830664731E+03    0.10845E-04   -0.58607E-05 13424   0.881E-02    0.119E-01
DAV:  13    -0.207830659615E+03    0.51155E-05   -0.21069E-05  9312   0.616E-02
   1 F= -.20783066E+03 E0= -.20783066E+03  d E =-.452465E-39

NaInSn2O6, as DFT relaxed it:
R3; a 5.412, b 5.412, c 14.659, α 90.0, β 90.0, γ 120.0
Na 3a 0.333 0.667 0.032
In 3a 0.333 0.667 0.310
Sn 3a 0.000 0.000 0.152
Sn 3a 0.667 0.333 0.182
O 9b 0.707 0.066 0.087
O 9b 0.312 0.007 0.243
Na has 6 O at 2.25–2.45 Å; In has 6 O at 2.14–2.25 Å; Sn has 6 O at 2.02–2.14 Å.

The relaxation of NaInSn2O6 on the coarser k-mesh, printed by the script:
step   energy/eV  volume/Å³  force/(eV/Å)  pressure/GPa  cycles
   1  -127.91026    122.553        0.2356         2.738      20
   2  -127.92969    123.949        0.0069         0.081      15

VASP's OSZICAR for NaInSn2O6, on the final 5×5×5 k-mesh:
       N       E                     dE             d eps       ncg     rms          rms(c)
DAV:   1    -0.127919778035E+03   -0.12792E+03   -0.20985E+00  5304   0.400E+01    0.285E+00
DAV:   2    -0.127924611921E+03   -0.48339E-02   -0.30275E-01  5488   0.124E+01    0.226E+00
DAV:   3    -0.127928949682E+03   -0.43378E-02   -0.47538E-02  5520   0.606E+00    0.129E+00
DAV:   4    -0.127930317769E+03   -0.13681E-02   -0.11779E-02  5520   0.240E+00    0.201E-01
DAV:   5    -0.127930103256E+03    0.21451E-03   -0.14851E-03  5520   0.146E+00    0.101E-01
DAV:   6    -0.127930175937E+03   -0.72681E-04   -0.37572E-04  5464   0.626E-01    0.122E-01
DAV:   7    -0.127930164330E+03    0.11607E-04   -0.30684E-05  3920   0.145E-01    0.441E-02
DAV:   8    -0.127930163496E+03    0.83323E-06   -0.15483E-05  3232   0.208E-01
   1 F= -.12793016E+03 E0= -.12793016E+03  d E =-.161114E-13

LiInSnO4, as DFT relaxed it:
Imma; a 6.242, b 6.336, c 8.929, α 90.0, β 90.0, γ 90.0
Li 4e 0.500 0.250 0.887
In 4a 0.000 0.500 0.000
Sn 4c 0.750 0.250 0.250
O 8i 0.235 0.250 0.019
O 8h 0.000 0.028 0.246
Li has 4 O at 2.03–2.17 Å; In has 6 O at 2.17–2.20 Å; Sn has 6 O at 2.07–2.10 Å.

The relaxation of LiInSnO4 on the coarser k-mesh, printed by the script:
step   energy/eV  volume/Å³  force/(eV/Å)  pressure/GPa  cycles
   1  -174.82635    177.798        0.0212        -0.766      11
   2  -174.82978    176.441        0.0032         0.158      11
   3  -174.82973    176.673        0.0064        -0.143      28
   4  -174.82982     176.57        0.0011        -0.136      17
   5  -174.82865    175.783        0.0062          0.44      12
   6  -174.82999    176.385        0.0098         0.963      19
   7  -174.82983    176.546         0.003         0.192      17
   8  -174.82982     176.56        0.0016        -0.016      19

VASP's OSZICAR for LiInSnO4, on the final 5×5×5 k-mesh:
       N       E                     dE             d eps       ncg     rms          rms(c)
DAV:   1    -0.174815703731E+03   -0.17482E+03   -0.27439E+00  7712   0.329E+01    0.360E+00
DAV:   2    -0.174816948556E+03   -0.12448E-02   -0.42388E-01  8208   0.133E+01    0.267E+00
DAV:   3    -0.174828130922E+03   -0.11182E-01   -0.97687E-02  8184   0.546E+00    0.163E+00
DAV:   4    -0.174832133486E+03   -0.40026E-02   -0.25900E-02  8152   0.449E+00    0.398E-01
DAV:   5    -0.174830696967E+03    0.14365E-02   -0.53170E-03  7852   0.299E+00    0.124E-01
DAV:   6    -0.174830771458E+03   -0.74491E-04   -0.14935E-03  8208   0.416E-01    0.223E-01
DAV:   7    -0.174830748293E+03    0.23165E-04   -0.12247E-04  6796   0.402E-01    0.561E-02
DAV:   8    -0.174830717587E+03    0.30706E-04   -0.69915E-05  6896   0.117E-01    0.572E-02
DAV:   9    -0.174830723650E+03   -0.60630E-05   -0.21692E-05  5356   0.505E-02    0.179E-02
DAV:  10    -0.174830716359E+03    0.72902E-05   -0.17880E-06  4320   0.328E-02    0.254E-02
DAV:  11    -0.174830719573E+03   -0.32141E-05   -0.77112E-07  4260   0.491E-02
   1 F= -.17483072E+03 E0= -.17483072E+03  d E =-.730310E-16

Na2SnO3, as DFT relaxed it:
C2/m; a 5.517, b 9.540, c 5.707, α 90.0, β 109.1, γ 90.0
Na 2d 0.500 0.000 0.500
Na 4h 0.500 0.657 0.500
Na 2a 0.000 0.000 0.000
Sn 4g 0.500 0.833 0.000
O 8j 0.256 0.183 0.214
O 4i 0.294 0.000 0.786
Na has 6 O at 2.27–2.50 Å; Sn has 6 O at 2.10 Å.

The relaxation of Na2SnO3 on the coarser k-mesh, printed by the script:
step   energy/eV  volume/Å³  force/(eV/Å)  pressure/GPa  cycles
   1  -120.21738    144.086        0.0237        -1.365      12
   2  -120.22926    141.908        0.0084         0.011      13

VASP's OSZICAR for Na2SnO3, on the final 5×5×4 k-mesh:
       N       E                     dE             d eps       ncg     rms          rms(c)
DAV:   1    -0.120229214663E+03   -0.12023E+03   -0.20893E+00  7632   0.226E+01    0.182E+00
DAV:   2    -0.120231032516E+03   -0.18179E-02   -0.17746E-01  7512   0.542E+00    0.161E+00
DAV:   3    -0.120230301805E+03    0.73071E-03   -0.20007E-02  7944   0.210E+00    0.667E-01
DAV:   4    -0.120229957383E+03    0.34442E-03   -0.19579E-03  8240   0.825E-01    0.149E-01
DAV:   5    -0.120229801179E+03    0.15620E-03   -0.18409E-04  7264   0.393E-01    0.261E-02
DAV:   6    -0.120229774466E+03    0.26713E-04   -0.19186E-05  5008   0.178E-01    0.109E-02
DAV:   7    -0.120229756854E+03    0.17612E-04   -0.21156E-05  5040   0.460E-02    0.725E-03
DAV:   8    -0.120229751197E+03    0.56565E-05   -0.14862E-06  3216   0.641E-02    0.144E-03
DAV:   9    -0.120229752693E+03   -0.14959E-05   -0.75684E-07  2952   0.314E-02
   1 F= -.12022975E+03 E0= -.12022975E+03  d E =-.202190E-24

The lowest states of the two searches for Na3LiSn2O6, in the potential:
group  atoms  Å³/atom  meV/atom
C2/m      12    11.30       0.0
C2/m      12    11.30       0.0
P1        24    11.36      13.4
P1        24    11.36      13.4
P-1       48    11.36      13.7
P1        24    11.35      13.7
Cm        24    11.36      14.3
Cm        24    11.37      14.3
P1        24    11.38      14.3
P1        24    11.37      14.3
P1        24    11.39      15.6
P1        24    11.40      15.7

The lowest of them:
C2/m; a 5.397, b 9.341, c 5.672, α 90.0, β 108.5, γ 90.0
Na 4h 0.500 0.657 0.500
Na 2d 0.500 0.000 0.500
Li 2a 0.000 0.000 0.000
Sn 4g 0.500 0.833 0.000
O 4i 0.284 0.000 0.792
O 8j 0.248 0.177 0.210
Na has 6 O at 2.30–2.44 Å; Li has 6 O at 2.21–2.22 Å; Sn has 6 O at 2.07–2.08 Å.

The lowest states of the two searches for Na2Sn2O5, in the potential:
group  atoms  Å³/atom  meV/atom
P21/m     18    12.26       0.0
P21/m     18    12.26       0.0
Cmcm      18    12.15       1.5
C2/m      18    13.30       5.0
C2/m      18    13.30       5.0
Pm        36    12.38       7.8
Pmn21     18    12.58       9.7
Pm        18    12.59      11.7
P21/m     18    12.21      11.9
C2/m       9    12.88      17.6
Pmc21     36    12.76      17.6
Pm        36    12.75      18.2

The lowest of them:
P21/m; a 6.357, b 3.078, c 11.656, α 90.0, β 104.6, γ 90.0
Na 2e 0.054 0.250 0.877
Na 2e 0.340 0.250 0.361
Sn 2e 0.860 0.750 0.381
Sn 2e 0.564 0.250 0.889
O 2e 0.640 0.250 0.079
O 2e 0.187 0.750 0.504
O 2e 0.034 0.750 0.703
O 2e 0.777 0.750 0.895
O 2e 0.546 0.750 0.289
Na has 5 or 7 O at 2.31–2.63 Å; Sn has 6 O at 2.01–2.21 Å.

The lowest states of the two searches for Na2Sn3O7, in the potential:
group  atoms  Å³/atom  meV/atom
P21/m     24    12.24       0.0
P21/m     24    12.24       0.0
P21/m     48    12.17       1.0
P21/m     24    12.10       2.0
P21/m     24    12.10       2.0
P21/m     24    12.53      13.7
P21/m     24    12.51      14.4
P21/m     24    12.51      14.4
Pm        24    12.53      17.0
P21/m     24    12.70      17.9
Cmce      48    13.00      20.2
Cmce      48    13.00      20.2

The lowest of them:
P21/m; a 9.027, b 3.109, c 11.053, α 90.0, β 108.7, γ 90.0
Na 2e 0.681 0.750 0.071
Na 2e 0.333 0.250 0.443
Sn 2e 0.092 0.750 0.633
Sn 2e 0.923 0.250 0.866
Sn 2e 0.524 0.750 0.768
O 2e 0.874 0.750 0.481
O 2e 0.297 0.750 0.762
O 2e 0.572 0.250 0.896
O 2e 0.483 0.750 0.359
O 2e 0.918 0.250 0.054
O 2e 0.221 0.250 0.206
O 2e 0.003 0.250 0.713
Na has 5 or 7 O at 2.28–2.70 Å; Sn has 6 O at 1.94–2.23 Å.

The lowest states of the two searches for Li2Sn2O5, in the potential:
group  atoms  Å³/atom  meV/atom
P-1       18    10.51       0.0
C2/c      18    10.27       7.0
P2/m      18    10.65       9.3
Pnnm      18    10.60      13.5
P1        18    10.58      18.9
C2/m       9    11.23      20.7
C2/m      18    11.33      21.2
C2/m      18    11.33      21.2
Pmn21     18    10.78      21.3
C2/c      18    10.74      23.7
C2/m      18    11.30      23.8
C2        18    11.30      28.0

The lowest of them:
P-1; a 5.250, b 5.709, c 7.501, α 109.2, β 91.0, γ 115.0
Li 2i 0.063 0.588 0.672
Li 2i 0.227 0.553 0.984
Sn 2i 0.674 0.870 0.387
Sn 2i 0.709 0.886 0.872
O 2i 0.709 0.258 0.528
O 2i 0.897 0.911 0.639
O 2i 0.367 0.511 0.761
O 2i 0.527 0.901 0.135
O 2i 0.026 0.261 0.054
Li has 4 O at 1.81–2.12 Å; Sn has 6 O at 2.00–2.20 Å.

The lowest states of the two searches for NaLiSn2O5, in the potential:
group  atoms  Å³/atom  meV/atom
Cmcm      18    11.43       0.0
Cmcm      18    11.43       0.0
P21/m     18    12.21       5.2
C2/m      18    12.24       5.9
C2/m      18    11.88       6.3
P-1       18    11.91       9.5
P-1       54    11.93      10.5
P21/c     36    11.94      10.7
P-1       18    12.34      11.2
C2/m      36    12.29      11.8
P1        18    11.73      14.5
Cc        36    12.34      17.0

The lowest of them:
Cmcm; a 3.075, b 10.496, c 12.747, α 90.0, β 90.0, γ 90.0
Na 4c 0.500 0.032 0.250
Li 4a 0.000 0.000 0.500
Sn 8f 0.000 0.280 0.110
O 8f 0.500 0.404 0.369
O 8f 0.500 0.160 0.052
O 4c 0.000 0.196 0.250
Na has 6 O at 2.30–2.54 Å; Li has 2 O at 1.96 Å; Sn has 6 O at 1.99–2.16 Å.

The lowest states of the two searches for NaInSn2O6, in the potential:
group  atoms  Å³/atom  meV/atom
R3        10    12.26       0.0
R3        10    12.26       0.0
R-3       20    12.23       0.1
P1        30    12.28       3.7
P1        30    12.28       3.7
P-1       20    12.32       6.1
P-1       20    12.32       6.1
P1        30    12.35      14.3
P1        30    12.17      14.6
Pnn2      20    12.39      15.2
R3        20    12.13      15.9
P1        20    12.12      17.8

The lowest of them:
R3; a 5.389, b 5.389, c 14.620, α 90.0, β 90.0, γ 120.0
Na 3a 0.667 0.333 0.966
In 3a 0.667 0.333 0.690
Sn 3a 0.000 0.000 0.848
Sn 3a 0.333 0.667 0.818
O 9b 0.069 0.711 0.913
O 9b 0.006 0.312 0.757
Na has 6 O at 2.24–2.47 Å; In has 6 O at 2.13–2.24 Å; Sn has 6 O at 2.01–2.13 Å.

The lowest states of the two searches for LiInSn2O6, in the potential:
group  atoms  Å³/atom  meV/atom
P21       20    11.57       0.0
P21       20    11.57       0.0
P21       40    11.81       1.0
Pc        20    11.81       1.3
Pc        20    11.81       1.3
Pc        20    11.80       1.3
Pc        20    11.80       1.3
P1        20    11.54       2.8
P1        60    11.81       3.1
P1        30    11.63       3.4
P1        20    11.55       3.7
P1        20    11.55       3.7

The lowest of them:
P21; a 6.272, b 4.928, c 7.646, α 90.0, β 101.7, γ 90.0
Li 2a 0.801 0.756 0.701
In 2a 0.738 0.301 0.459
Sn 2a 0.417 0.817 0.155
Sn 2a 0.911 0.814 0.160
O 2a 0.019 0.552 0.619
O 2a 0.360 0.535 0.951
O 2a 0.194 0.618 0.272
O 2a 0.864 0.547 0.945
O 2a 0.687 0.593 0.255
O 2a 0.543 0.553 0.622
Li has 4 O at 1.80–2.09 Å; In has 6 O at 2.10–2.29 Å; Sn has 6 O at 2.03–2.11 Å.

The lowest states of the two searches for NaLiIn2Sn2O8, in the potential:
group  atoms  Å³/atom  meV/atom
Pmc21     28    11.88       0.0
Pm        28    11.96       2.7
Pm        28    11.96       2.7
Pm        28    11.95       3.8
Pm        28    11.95       3.8
Pmc21     28    11.96       7.6
Pm        28    12.00       7.7
Pm        28    11.90      13.5
Pm        28    11.97      13.9
Pm        28    11.98      14.9
Pm        28    11.99      18.4
Pm        28    12.00      18.4

The lowest of them:
Pmc21; a 3.176, b 11.167, c 9.378, α 90.0, β 90.0, γ 90.0
Na 2a 0.000 0.101 0.252
Li 2a 0.000 0.403 0.724
In 2a 0.000 0.855 0.427
In 2a 0.000 0.347 0.418
Sn 2b 0.500 0.624 0.558
Sn 2b 0.500 0.138 0.586
O 2a 0.000 0.411 0.202
O 2b 0.500 0.083 0.793
O 2a 0.000 0.748 0.130
O 2b 0.500 0.782 0.888
O 2a 0.000 0.653 0.417
O 2b 0.500 0.805 0.574
O 2a 0.000 0.973 0.036
O 2b 0.500 0.551 0.009
Na has 8 O at 2.42–2.78 Å; Li has 3 O at 1.90–2.09 Å; In has 6 O at 2.13–2.25 Å; Sn has 6 O at 2.00–2.12 Å.

The lowest states of the two searches for Na3InSn2O7, in the potential:
group  atoms  Å³/atom  meV/atom
C2/c      52    12.76       0.0
Cm        13    12.76       0.7
Cm        13    12.76       0.7
P2/c      52    12.75       0.9
Cm        13    12.69       3.1
Cm        13    12.69       3.1
Pm        13    13.00      11.0
Pm        13    12.99      11.0
P1        26    12.64      11.5
Cm        13    12.63      15.3
P1        13    12.50      25.6
P1        13    12.56      26.3

The lowest of them:
C2/c; a 18.534, b 6.275, c 11.451, α 90.0, β 94.8, γ 90.0
Na 8f 0.559 0.672 0.523
Na 8f 0.799 0.132 0.411
Na 8f 0.796 0.619 0.411
In 4e 0.000 0.133 0.250
In 4e 0.000 0.630 0.250
Sn 8f 0.650 0.380 0.320
Sn 8f 0.849 0.618 0.686
O 8f 0.751 0.380 0.254
O 8f 0.821 0.372 0.572
O 8f 0.613 0.376 0.706
O 8f 0.545 0.881 0.359
O 8f 0.825 0.868 0.567
O 8f 0.612 0.861 0.703
O 8f 0.541 0.385 0.366
Na has 5 or 6 O at 2.19–2.59 Å; In has 6 O at 2.13–2.20 Å; Sn has 6 O at 2.04–2.14 Å.

The lowest states of the two searches for NaLi2InSn2O7, in the potential:
group  atoms  Å³/atom  meV/atom
Pm        26    11.28       0.0
Pmc21     26    11.27       1.1
P2/m      26    11.25       2.0
P2/m      26    11.29       2.0
Pm        26    11.40       7.5
Pm        26    11.38       9.0
P2/m      52    11.39      10.6
Pm        52    11.45      15.1
P1        26    11.44      17.4
Pc        52    11.30      17.7
P1        52    11.36      20.5
P1        26    11.40      20.7

The lowest of them:
Pm; a 5.362, b 3.146, c 17.511, α 90.0, β 96.9, γ 90.0
Na 1b 0.319 0.500 0.985
Na 1b 0.628 0.500 0.699
Li 1b 0.704 0.500 0.529
Li 1b 0.210 0.500 0.457
Li 1b 0.309 0.500 0.313
Li 1b 0.816 0.500 0.242
In 1b 0.847 0.500 0.053
In 1b 0.151 0.500 0.768
Sn 1a 0.158 0.000 0.599
Sn 1a 0.760 0.000 0.384
Sn 1a 0.725 0.000 0.885
Sn 1a 0.356 0.000 0.170
O 1b 0.947 0.500 0.633
O 1b 0.983 0.500 0.356
O 1b 0.476 0.500 0.852
O 1b 0.582 0.500 0.137
O 1b 0.375 0.500 0.568
O 1b 0.536 0.500 0.413
O 1b 0.947 0.500 0.923
O 1a 0.116 0.000 0.070
O 1a 0.623 0.000 0.995
O 1a 0.947 0.000 0.494
O 1a 0.895 0.000 0.786
O 1b 0.152 0.500 0.205
O 1a 0.329 0.000 0.711
O 1a 0.577 0.000 0.274
Na has 6 O at 2.15–2.57 Å; Li has 5 O at 1.97–2.28 Å; In has 6 O at 2.13–2.48 Å; Sn has 6 O at 2.04–2.11 Å.
